# The study of a defect in HSE06 for F1-1: BaMgZnCd2O5

Its self-consistent runs, the preliminary ones and those for corrections included. Energies and band edges depend on the cutoff and k-points, and different programs and functionals share no zero. A gap that is reported also takes in k-points off these meshes
| Program | Functional | Cutoff (eV) | Cell | Å³/atom | k-points | Energy (eV) | Band edges on its mesh (eV) | Pressure (GPa) | Largest force (eV/Å) |
| --- | --- | --- | --- | --- | --- | --- | --- | --- | --- |
| Our DFT code | r2scan+rvv10 | 500 | Ba2Mg2Cd4Zn2O10 | 13.489 | 24 | −61187.29159 | 9.8094 10.9290 | −0.042 | 0.0826 |
| Our DFT code | r2scan+rvv10 | 500 | Ba2Mg2Cd4Zn2O10 | 13.478 | 24 | −61187.29322 | 9.8221 10.9363 | −0.000 | 0.0001 |
| Our DFT code | r2scan+rvv10 | 500 | Ba2Mg2Cd4Zn2O10 | 13.478 | 68 | −61187.29347 | 9.8347 10.9363 | 0.000 | 0.0003 |
| Our DFT code | r2scan (the frozen core as stored) | 500 | Ba2Mg2Cd4Zn2O10 | 13.478 | 24 | −61204.45871 | 9.8393 10.9881 | 1.411 | 0.0148 |
| Our DFT code | r2scan (the frozen core as stored) | 500 | Ba2Mg2Cd4Zn2O10 | 13.478 | 68 | −61204.45894 | 9.8518 10.9881 | 1.412 | 0.0147 |
| Our DFT code | r2scan (the frozen core as stored) | 500 | Ba2Mg2Cd4Zn2O10 | 13.478 | 68 | −61204.45894 | 9.8518 10.9881 |  |  |
| Our DFT code | hse06 (the frozen core as stored) | 500 | Ba2Mg2Cd4Zn2O10 | 13.478 | 27 | −61109.18117 | 9.1832 11.0735 |  |  |
| Our DFT code | r2scan (the frozen core as stored) | 500 | Ba2Mg2Cd4Zn2O10 | 13.478 | 27 | −61204.45885 | 9.8857 10.9880 | 1.412 | 0.0148 |
| VASP | r2scan | 420 | Ba2Mg2Cd4Zn2O10 | 13.478 | 27 | −257.84442 |  | 0.638 | 0.1474 |
| VASP | r2scan+rvv10 | 420 | Ba2Mg2Cd4Zn2O10 | 13.478 | 27 | −253.43225 |  | −0.623 | 0.1406 |
| Our DFT code | r2scan | 500 | Ba2Mg2Cd4Zn2O10 | 13.478 | 24 | −61204.45705 | 9.8419 10.9892 | 1.432 | 0.0149 |
| Our DFT code | r2scan | 500 | Ba2Mg2Cd4Zn2O10 | 13.478 | 68 | −61204.45728 | 9.8544 10.9892 | 1.432 | 0.0149 |
| Our DFT code | r2scan | 500 | Ba2Mg2Cd4Zn2O10 | 13.478 | 24 | −61204.45705 | 9.8419 10.9892 |  |  |
| Our DFT code | r2scan | 500 | Ba2Mg2Cd4Zn2O10 | 13.478 | 32 | −61204.45723 | 9.8400 10.9891 |  |  |

Its other runs
| Program | Run | Functional | Cutoff or basis | Atoms | k-mesh | Charge | Energy (eV) | Levels round the gap (eV) |
| --- | --- | --- | --- | --- | --- | --- | --- | --- |
| VASP | supercell | pbesol | 300 eV | 120 | one point |  | −615.33832 | 2.156 2.230 3.404 4.402 |
| VASP | supercell | pbesol | 300 eV | 120 | one point | -1 | −608.73868 | 2.059 2.133 3.293 4.314 |
| VASP | supercell | pbesol | 300 eV | 120 | one point | +1 | −612.92295 | 1.975 1.995 2.059 3.272 |
| VASP | supercell | pbesol | 300 eV | 120 | one point | +1 | −612.92326 | 1.976 1.992 2.058 3.270 |
| VASP | supercell | pbesol | 300 eV | 120 | one point | +1 | −611.10436 | 2.032 2.183 3.068 3.844 |
| VASP | supercell | pbesol | 300 eV | 120 | one point | -1 | −604.90484 | 2.111 3.133 3.772 4.333 |
| VASP | supercell | pbesol | 300 eV | 120 | one point |  | −610.86108 | 2.003 2.068 3.269 4.320; 2.024 2.034 2.115 3.283 |
| VASP | supercell | pbesol | 300 eV | 120 | one point |  | −608.03431 | 2.117 3.086 3.799 4.337; 2.051 2.123 3.128 3.847 |
| VASP | supercell | pbesol | 300 eV | 120 | one point |  | −610.85828 | 2.005 2.068 3.271 4.321; 2.026 2.035 2.116 3.283 |
| VASP | supercell | r2scan+rvv10 | 420 eV | 120 | one point |  | −1520.35010 | 1.768 1.848 3.408 4.487 |
| VASP | supercell | r2scan+rvv10 | 420 eV | 120 | one point | -1 | −1494.38959 | 1.683 1.753 3.316 4.413 |
| VASP | supercell | r2scan+rvv10 | 420 eV | 120 | one point | +1 | −1495.96955 | 1.705 1.870 3.018 3.817 |
| VASP | supercell distorted for a carrier | pbesol | 300 eV | 120 | one point | -1 | −608.34318 | 2.443 2.599 3.264 4.292 |
| VASP | supercell distorted for a carrier | pbesol | 300 eV | 120 | one point | -1 | −608.34785 | 2.414 2.594 3.271 4.295 |
| VASP | supercell distorted for a carrier | pbesol | 300 eV | 120 | one point | -1 | −608.34179 | 2.453 2.605 3.259 4.292 |
| VASP | supercell distorted for a carrier | pbesol | 300 eV | 120 | one point | -1 | −608.32448 | 2.425 2.615 3.261 4.291 |
| VASP | supercell distorted for a carrier | r2scan+rvv10 | 420 eV | 120 | one point | -1 | −1493.91039 | 2.207 2.351 3.258 4.379 |
| VASP | supercell | pbesol | 300 eV | 120 | one point | -1 | −608.73882 | 2.058 2.132 3.292 4.314 |
| VASP | supercell | hse06 | 420 eV | 120 | one point | -1 | −703.31654 | 0.980 1.042 3.463 4.672 |
| VASP | supercell | hse06 | 420 eV | 120 | one point |  | −709.43749 | 1.060 1.118 3.558 4.746 |
| VASP | supercell | hse06 | 420 eV | 120 | one point |  | −704.50899 | 0.966 1.018 3.452 4.656; 0.970 1.021 1.775 3.458 |
